# Phonons of MnF2 in DFT: MnAsTe4F

Calculated with VASP (r²SCAN+rVV10) and phonopy.

## The displacements

| Run | Atom | Displacement (Å) | Energy above the undisplaced cell (meV) | Restoring force over displacement (eV/Å²) | Electronic steps |
| --- | --- | --- | --- | --- | --- |
| 1 | F 1 | 0.0000 0.0189 −0.0065 | 1.06 | 5.724 | 24 |
| 2 | F 1 | 0.0179 −0.0089 0.0000 | 0.44 | 2.358 | 23 |
| 3 | F 1 | −0.0088 0.0000 −0.0180 | 1.22 | 5.957 | 23 |
| 4 | F 14 | 0.0000 0.0189 −0.0065 | 1.05 | 5.712 | 23 |
| 5 | F 14 | 0.0179 −0.0089 0.0000 | 1.91 | 8.910 | 23 |
| 6 | F 14 | −0.0088 0.0000 −0.0180 | 1.10 | 5.646 | 24 |
| 7 | Mn 53 | 0.0000 0.0189 −0.0065 | 1.87 | 9.271 | 23 |
| 8 | Mn 53 | 0.0179 −0.0089 0.0000 | 2.11 | 10.732 | 23 |
| 9 | Mn 53 | −0.0088 0.0000 −0.0180 | 2.36 | 11.897 | 23 |
| 10 | Mn 66 | 0.0000 0.0189 −0.0065 | 1.89 | 9.292 | 23 |
| 11 | Mn 66 | 0.0179 −0.0089 0.0000 | 1.45 | 7.447 | 23 |
| 12 | Mn 66 | −0.0088 0.0000 −0.0180 | 2.36 | 11.732 | 23 |
| 13 | F 1 | 0.0000 −0.0189 0.0065 | 1.22 | 5.695 | 21 |
| 14 | F 1 | −0.0179 0.0089 0.0000 | 0.51 | 2.347 | 25 |
| 15 | F 1 | 0.0088 0.0000 0.0180 | 1.10 | 5.663 | 23 |
| 16 | F 14 | 0.0000 −0.0189 0.0065 | 1.23 | 5.700 | 25 |
| 17 | F 14 | −0.0179 0.0089 0.0000 | 1.71 | 9.180 | 25 |
| 18 | F 14 | 0.0088 0.0000 0.0180 | 1.21 | 5.957 | 21 |
| 19 | Mn 53 | 0.0000 −0.0189 0.0065 | 1.85 | 9.570 | 25 |
| 20 | Mn 53 | −0.0179 0.0089 0.0000 | 2.12 | 10.672 | 23 |
| 21 | Mn 53 | 0.0088 0.0000 0.0180 | 2.36 | 11.877 | 22 |
| 22 | Mn 66 | 0.0000 −0.0189 0.0065 | 1.85 | 9.589 | 23 |
| 23 | Mn 66 | −0.0179 0.0089 0.0000 | 1.47 | 7.521 | 25 |
| 24 | Mn 66 | 0.0088 0.0000 0.0180 | 2.32 | 11.952 | 25 |

## The run that the report quotes

```
DAV:  19    -0.789932475805E+03   -0.12342E-03   -0.15917E-05 19280   0.213E-02    0.602E-03
DAV:  20    -0.789932582891E+03   -0.10709E-03   -0.40733E-06 14888   0.134E-02    0.526E-03
DAV:  21    -0.789932598566E+03   -0.15675E-04   -0.11830E-06 12320   0.106E-02    0.445E-03
DAV:  22    -0.789932594463E+03    0.41031E-05   -0.10607E-06 11624   0.917E-03    0.134E-03
DAV:  23    -0.789932591203E+03    0.32597E-05   -0.83396E-07 11160   0.930E-03    0.480E-04
DAV:  24    -0.789932587441E+03    0.37625E-05   -0.56887E-07 10928   0.689E-03    0.454E-04
DAV:  25    -0.789932585415E+03    0.20258E-05   -0.53048E-07 10880   0.665E-03
   1 F= -.78993259E+03 E0= -.78993259E+03  d E =-.459517E-73  mag=   130.0000
```

```
  FREE ENERGIE OF THE ION-ELECTRON SYSTEM (eV)
  ---------------------------------------------------
  free  energy   TOTEN  =      -789.93258541 eV

  energy  without entropy=     -789.93258541  energy(sigma->0) =     -789.93258541
 POSITION                                       TOTAL-FORCE (eV/Angst)
 -----------------------------------------------------------------------------------
     -3.90346      0.94534     -9.92237         0.022868      0.020005      0.010930
      5.79414     -3.90346     -6.61491         0.012645      0.011604     -0.001746
      5.79414      5.79414     -6.61491         0.004878      0.004917     -0.001657
      5.79414      5.79414     -3.30746         0.005147      0.005945      0.001143
      0.94534      0.94534     -9.92237         0.002022      0.006641      0.007162
      0.94534      0.94534     -6.61491         0.000909      0.004976     -0.005465
      0.94534      0.94534     -3.30746        -0.000431     -0.001301     -0.007118
      5.79414      0.94534     -9.92237         0.006821      0.008398      0.007709
      5.79414      0.94534     -6.61491         0.006031      0.003145     -0.002644
      5.79414      0.94534     -3.30746         0.007543      0.004840     -0.002288
      0.94534      5.79414     -9.92237         0.002997      0.003239      0.002143
      0.94534      5.79414     -6.61491         0.002950      0.003355     -0.002913
      0.94534      5.79414     -3.30746         0.005711      0.009338     -0.003513
     -3.36974      3.36974     -8.26864        -0.010372      0.014309      0.031682
      6.32786     -1.47906     -4.96119        -0.003270      0.002942     -0.005943
      6.32786     -1.47906     -1.65373        -0.005608      0.005079     -0.000192
      1.47906     -1.47906     -8.26864        -0.007575      0.007714      0.001300
      1.47906      3.36974     -8.26864        -0.009515      0.005584     -0.000716
      1.47906      3.36974     -4.96119        -0.007988      0.007088     -0.007322
      1.47906      3.36974     -1.65373         0.015588     -0.011939      0.041848
      6.32786      3.36974     -8.26864        -0.005107      0.005540     -0.000421
      6.32786      3.36974     -4.96119        -0.004823      0.005072     -0.001276
      1.47906      3.36974    -11.57610        -0.006130      0.006077      0.002815
      1.47906     -1.47906     -4.96119        -0.005327      0.004145     -0.002026
      1.47906      8.21854     -4.96119        -0.003963      0.001951     -0.000594
     -3.36974      8.21854    -11.57610        -0.003648      0.006382      0.002252
     -0.94534      3.90346     -9.92237         0.012494      0.009763      0.010565
     -0.94534      3.90346     -6.61491        -0.011325     -0.012184     -0.007079
     -0.94534      3.90346     -3.30746        -0.009837     -0.005997     -0.005420
      3.90346     -0.94534     -9.92237        -0.008628     -0.004114      0.007107
      3.90346      3.90346     -9.92237        -0.005320     -0.004767      0.001237
      3.90346      3.90346     -6.61491        -0.005476     -0.005475     -0.001510
      3.90346      3.90346     -3.30746         0.002054      0.000830     -0.001663
     -0.94534     -0.94534     -6.61491        -0.004843     -0.001186     -0.004045
     -0.94534      8.75227     -6.61491        -0.007542     -0.007465     -0.002995
      8.75227      3.90346     -3.30746        -0.007372     -0.007467      0.001768
      3.90346     -0.94534     -6.61491        -0.002998     -0.005777     -0.001922
      3.90346     -0.94534     -3.30746        -0.004453     -0.007496     -0.002935
     -0.94534     -0.94534     -9.92237        -0.003562     -0.002565      0.007600
     -1.47906      1.47906     -8.26864         0.029922     -0.026611      0.047912
     -1.47906      1.47906     -4.96119         0.002932     -0.003485     -0.007542
      8.21854     -3.36974     -1.65373         0.000762     -0.004895     -0.000789
      3.36974     -3.36974     -8.26864         0.004556     -0.004558      0.002831
      3.36974      1.47906     -8.26864         0.005184     -0.005675      0.000143
      3.36974      1.47906     -4.96119         0.006938     -0.007279     -0.006172
      3.36974      1.47906     -1.65373         0.001655      0.002694      0.030308
     -1.47906      6.32786     -8.26864         0.006511     -0.008549     -0.000608
      8.21854      1.47906     -4.96119         0.004958     -0.006177     -0.001723
      3.36974      1.47906    -11.57610         0.002752     -0.002527      0.001321
      3.36974      6.32786     -8.26864         0.005613     -0.005438     -0.001039
      3.36974      6.32786     -4.96119         0.005135     -0.004754     -0.000425
     -1.47906      6.32786    -11.57610         0.006918     -0.004245      0.002720
      4.84880     -0.00000     -8.26864        -0.012099      0.004774     -0.007294
      4.84880     -0.00000     -4.96119        -0.002487      0.008236      0.004127
      4.84880     -0.00000     -1.65373        -0.012725      0.006191     -0.005971
      0.00000     -0.00000     -8.26864         0.020112     -0.021379     -0.003486
      0.00000      4.84880     -8.26864         0.008903      0.007908      0.007206
      0.00000      4.84880     -4.96119         0.005315      0.005204      0.011246
      0.00000      4.84880     -1.65373         0.019240     -0.021713     -0.001213
      4.84880      4.84880     -8.26864        -0.002411     -0.002152      0.003729
      4.84880      4.84880     -4.96119        -0.002323     -0.001847      0.006189
      0.00000      4.84880    -11.57610        -0.001225      0.002027     -0.013583
      0.00000     -0.00000     -4.96119         0.005357      0.001679      0.010991
      0.00000      0.00000     -1.65373         0.007774      0.010058      0.004636
      4.84880      4.84880    -11.57610        -0.000022      0.001113     -0.012580
     -2.41562      2.42440     -9.90440        -0.079831     -0.021195     -0.227049
     -2.42440      2.42440     -6.61491        -0.007675      0.008402      0.042952
      7.27320     -2.42440     -3.30746         0.003899     -0.002788      0.005972
      2.42440     -2.42440     -9.92237         0.001515     -0.002287     -0.010170
      2.42440      2.42440     -9.92237         0.003193     -0.003177     -0.005762
      2.42440      2.42440     -6.61491         0.003818      0.001367      0.007424
      2.42440      2.42440     -3.30746        -0.006101      0.005795      0.044788
     -2.42440      7.27320     -9.92237        -0.004008      0.001069     -0.001475
      7.27320      2.42440     -6.61491         0.000604     -0.001169      0.005955
      7.27320      2.42440     -3.30746         0.001589      0.002480     -0.004002
      2.42440     -2.42440     -6.61491         0.001567      0.001564     -0.000259
      2.42440      7.27320     -6.61491        -0.000463      0.001815      0.004625
      2.42440      7.27320     -3.30746        -0.000899     -0.001623      0.002206
 -----------------------------------------------------------------------------------
    total drift:                                0.002292     -0.000660     -0.005383
```

## Frequencies at the wave vectors that the supercell holds, in THz

(0.231, 0.308, −0.385): 1.94 2.99 3.06 3.31 3.81 4.38 5.05 5.51 7.21 7.78 8.22 8.28 8.99 9.69 10.79 11.24 13.42 13.93

(0.462, −0.385, 0.231): 1.94 2.37 3.69 3.80 4.23 4.63 4.72 5.32 7.65 7.93 8.94 9.09 9.34 9.46 10.90 11.63 12.86 13.19

(−0.308, −0.077, −0.154): 2.15 2.59 2.97 3.81 4.03 5.09 5.47 6.08 6.47 7.28 8.40 8.59 9.28 9.88 10.78 11.61 13.37 13.77

(−0.385, 0.154, 0.308): 2.17 2.94 3.63 3.83 3.95 4.35 4.70 5.88 7.39 7.92 8.41 8.95 9.13 9.56 10.98 12.27 12.58 13.43

(−0.077, 0.231, 0.462): 2.29 2.59 2.98 3.02 3.64 3.85 4.69 4.89 7.32 7.36 7.87 8.16 9.29 9.43 10.72 10.77 14.12 14.27

(−0.154, 0.462, −0.077): 2.55 2.69 3.00 3.39 4.58 4.75 4.99 5.08 6.73 7.04 7.73 7.75 9.05 9.21 11.04 11.11 14.25 14.33

Further known sources of error: the phonons' missing dipole–dipole term.
